# Searches of neighbouring compositions: K2CrPdO5

DFT here is VASP in r²SCAN+rVV10. “The potential” is a learned interatomic potential.

K2PdO3, as DFT relaxed it:
P21/c; a 6.404, b 10.731, c 5.501, α 90.0, β 107.8, γ 90.0
K 4e 0.814 0.034 0.643
K 4e 0.653 0.131 0.055
Pd 4e 0.212 0.250 0.728
O 4e 0.215 0.110 0.978
O 4e 0.999 0.185 0.404
O 4e 0.422 0.175 0.554
K has 5 or 6 O at 2.51–2.84 Å; Pd has 6 O at 2.01–2.05 Å.

The relaxation of K2PdO3 on the coarser k-mesh, printed by the script:
step   energy/eV  volume/Å³  force/(eV/Å)  pressure/GPa  cycles
   1  -247.82283    359.236        0.0942         0.584      10
   2  -247.80177    366.464        0.0922        -0.615      13
   3  -247.83184    359.857        0.0056         0.028      13

VASP's OSZICAR for K2PdO3, on the final 5×4×2 k-mesh:
       N       E                     dE             d eps       ncg     rms          rms(c)
DAV:   1    -0.248006483249E+03   -0.24801E+03   -0.47321E+00  8031   0.149E+01    0.419E+00
DAV:   2    -0.247883678437E+03    0.12280E+00   -0.10074E+00  9872   0.132E+01    0.299E+00
DAV:   3    -0.247833006609E+03    0.50672E-01   -0.15452E-01  9103   0.455E+00    0.158E+00
DAV:   4    -0.247837968933E+03   -0.49623E-02   -0.61686E-02 10256   0.128E+00    0.627E-01
DAV:   5    -0.247836823667E+03    0.11453E-02   -0.60084E-03 10928   0.783E-01    0.270E-01
DAV:   6    -0.247836717474E+03    0.10619E-03   -0.12759E-03 10264   0.369E-01    0.161E-01
DAV:   7    -0.247836668278E+03    0.49196E-04   -0.36992E-04  9832   0.177E-01    0.856E-02
DAV:   8    -0.247836650753E+03    0.17525E-04   -0.18927E-04  9464   0.107E-01    0.234E-02
DAV:   9    -0.247836657501E+03   -0.67488E-05   -0.21442E-05  4784   0.331E-02
   1 F= -.24783666E+03 E0= -.24783666E+03  d E =-.199013E-27

K6Cr4PdO16, as DFT relaxed it:
P-1; a 6.645, b 8.036, c 8.823, α 75.3, β 87.9, γ 73.3
K 2i 0.139 0.713 0.021
K 2i 0.343 0.802 0.467
K 2i 0.870 0.630 0.636
Cr 2i 0.861 0.933 0.283
Cr 2i 0.623 0.574 0.218
Pd 1d 0.500 0.000 0.000
O 2i 0.032 0.911 0.703
O 2i 0.165 0.457 0.881
O 2i 0.327 0.069 0.596
O 2i 0.492 0.436 0.203
O 2i 0.962 0.262 0.670
O 2i 0.222 0.028 0.905
O 2i 0.537 0.213 0.843
O 2i 0.307 0.465 0.598
K has 8 or 9 O at 2.62–3.09 Å; Cr has 4 O at 1.62–1.70 Å; Pd has 4 O at 1.98 Å.

The relaxation of K6Cr4PdO16 on the coarser k-mesh, printed by the script:
step   energy/eV  volume/Å³  force/(eV/Å)  pressure/GPa  cycles
   1  -282.36893    442.275        0.3941        -1.405      12
   2  -282.37601    433.482         0.391        -0.816      13
   3  -282.40389    436.076        0.0233         0.062      13

VASP's OSZICAR for K6Cr4PdO16, on the final 4×3×3 k-mesh:
       N       E                     dE             d eps       ncg     rms          rms(c)
DAV:   1    -0.283231873362E+03   -0.28323E+03   -0.49463E+00  9400   0.318E+01    0.811E+00
DAV:   2    -0.285042778388E+03   -0.18109E+01   -0.44390E+00  9720   0.551E+01    0.156E+01
DAV:   3    -0.282380058901E+03    0.26627E+01   -0.17996E+00  9280   0.416E+01    0.187E+00
DAV:   4    -0.282404710423E+03   -0.24652E-01   -0.32242E-01 10728   0.432E+00    0.114E+00
DAV:   5    -0.282406205299E+03   -0.14949E-02   -0.28918E-02 10472   0.254E+00    0.636E-01
DAV:   6    -0.282405033818E+03    0.11715E-02   -0.64977E-03 10368   0.208E+00    0.445E-01
DAV:   7    -0.282403550597E+03    0.14832E-02   -0.19259E-03 10344   0.113E+00    0.147E-01
DAV:   8    -0.282403632472E+03   -0.81875E-04   -0.50987E-04 10320   0.280E-01    0.639E-02
DAV:   9    -0.282403607821E+03    0.24651E-04   -0.57313E-05  7248   0.153E-01    0.207E-02
DAV:  10    -0.282403602269E+03    0.55523E-05   -0.11939E-05  4920   0.666E-02
   1 F= -.28240360E+03 E0= -.28240360E+03  d E =-.461751E-11

CrPdO4, as DFT relaxed it:
P21/m; a 4.573, b 6.911, c 5.337, α 90.0, β 109.5, γ 90.0
Cr 2e 0.111 0.750 0.806
Pd 2d 0.500 0.000 0.500
O 4f 0.290 0.554 0.759
O 2e 0.893 0.250 0.898
O 2e 0.267 0.250 0.426
Cr has 4 O at 1.59–1.76 Å; Pd has 4 O at 1.96–2.00 Å.

The relaxation of CrPdO4 on the coarser k-mesh, printed by the script:
step   energy/eV  volume/Å³  force/(eV/Å)  pressure/GPa  cycles
   1  -137.21717    164.609        0.4008        -1.667      12
   2  -137.22271    161.332        0.3728        -0.779      12
   3  -137.24702    161.376        0.1098         0.204      13
   4   -137.2534    161.033        0.1831         0.355      13
   5  -137.25777    160.533        0.2328         0.241      12
   6  -137.26097    159.644        0.1069         0.127      15
   7  -137.26143    159.445        0.0118         -0.01      14
   8  -137.26195    158.711        0.0328         0.019      13
   9  -137.26218    158.981        0.0056         0.003      12

VASP's OSZICAR for CrPdO4, on the final 6×5×4 k-mesh:
       N       E                     dE             d eps       ncg     rms          rms(c)
DAV:   1    -0.137378093218E+03   -0.13738E+03   -0.23328E+00 12568   0.212E+01    0.287E+00
DAV:   2    -0.137451493958E+03   -0.73401E-01   -0.70042E-01 13496   0.268E+01    0.464E+00
DAV:   3    -0.137279290705E+03    0.17220E+00   -0.17741E-01 12480   0.202E+01    0.157E+00
DAV:   4    -0.137264466694E+03    0.14824E-01   -0.30244E-02 13768   0.433E+00    0.848E-01
DAV:   5    -0.137266273003E+03   -0.18063E-02   -0.11192E-02 12904   0.130E+00    0.331E-01
DAV:   6    -0.137265540574E+03    0.73243E-03   -0.12640E-03 13472   0.698E-01    0.172E-01
DAV:   7    -0.137265413357E+03    0.12722E-03   -0.59319E-04 12944   0.438E-01    0.826E-02
DAV:   8    -0.137265405606E+03    0.77510E-05   -0.11479E-04 13448   0.182E-01    0.315E-02
DAV:   9    -0.137265401392E+03    0.42144E-05   -0.76006E-06  5504   0.798E-02    0.551E-03
DAV:  10    -0.137265401715E+03   -0.32297E-06   -0.82427E-06  6168   0.429E-02
   1 F= -.13726540E+03 E0= -.13726540E+03  d E =-.172109E-67

K4Cr3PdO12, as DFT relaxed it:
P1; a 5.858, b 9.902, c 11.304, α 81.8, β 78.2, γ 89.6
K 0.796 0.046 0.447
K 0.928 0.155 0.089
K 0.098 0.169 0.710
K 0.529 0.350 0.854
K 0.194 0.583 0.456
K 0.389 0.600 0.102
K 0.627 0.718 0.716
K 0.020 0.829 0.898
Cr 0.993 0.483 0.947
Cr 0.393 0.273 0.243
Cr 0.709 0.381 0.554
Cr 0.500 0.996 0.960
Cr 0.769 0.765 0.292
Cr 0.196 0.870 0.589
Pd 0.793 0.447 0.265
Pd 0.361 0.944 0.271
O 0.409 0.957 0.615
O 0.010 0.349 0.878
O 0.922 0.281 0.515
O 0.961 0.426 0.097
O 0.260 0.062 0.927
O 0.651 0.257 0.291
O 0.790 0.487 0.636
O 0.628 0.471 0.429
O 0.727 0.079 0.876
O 0.250 0.397 0.297
O 0.453 0.308 0.096
O 0.487 0.292 0.638
O 0.909 0.905 0.228
O 0.506 0.836 0.940
O 0.198 0.875 0.439
O 0.522 0.011 0.104
O 0.774 0.577 0.921
O 0.501 0.760 0.256
O 0.207 0.712 0.650
O 0.228 0.128 0.290
O 0.234 0.575 0.903
O 0.737 0.757 0.438
O 0.931 0.636 0.239
O 0.950 0.932 0.655
K has 7 to 9 O at 2.52–3.20 Å; Cr has 4 O at 1.60–1.71 Å; Pd has 4 O at 1.95–2.03 Å.

The relaxation of K4Cr3PdO12 on the coarser k-mesh, printed by the script:
step   energy/eV  volume/Å³  force/(eV/Å)  pressure/GPa  cycles
   1  -422.03513    643.272        0.4249        -1.417      15
   2  -422.04364    630.488        0.4265        -0.807      16
   3  -422.08493    634.367         0.043         0.049      14
   4   -422.0853    634.976        0.0253         0.029      13

VASP's OSZICAR for K4Cr3PdO12, on the final 4×3×2 k-mesh:
       N       E                     dE             d eps       ncg     rms          rms(c)
DAV:   1    -0.423621171136E+03   -0.42362E+03   -0.81094E+00 10512   0.349E+01    0.107E+01
DAV:   2    -0.427165641372E+03   -0.35445E+01   -0.78753E+00 11000   0.642E+01    0.221E+01
DAV:   3    -0.422048597300E+03    0.51170E+01   -0.33515E+00 10344   0.513E+01    0.244E+00
DAV:   4    -0.422102614105E+03   -0.54017E-01   -0.72376E-01 11656   0.552E+00    0.183E+00
DAV:   5    -0.422094612591E+03    0.80015E-02   -0.53538E-02 11144   0.323E+00    0.105E+00
DAV:   6    -0.422094237062E+03    0.37553E-03   -0.20502E-02 11216   0.244E+00    0.704E-01
DAV:   7    -0.422091504413E+03    0.27326E-02   -0.57337E-03 11656   0.132E+00    0.254E-01
DAV:   8    -0.422091504764E+03   -0.35125E-06   -0.13956E-03 11152   0.696E-01    0.212E-01
DAV:   9    -0.422091301591E+03    0.20317E-03   -0.54569E-04  9688   0.464E-01    0.105E-01
DAV:  10    -0.422091282961E+03    0.18631E-04   -0.15375E-04  9360   0.185E-01    0.406E-02
DAV:  11    -0.422091281883E+03    0.10775E-05   -0.27100E-05  5424   0.124E-01
   1 F= -.42209128E+03 E0= -.42209128E+03  d E =-.103223E-14

K2Pd3O4, as DFT relaxed it:
Immm; a 3.116, b 5.528, c 14.246, α 90.0, β 90.0, γ 90.0
K 4j 0.000 0.500 0.793
Pd 4i 0.500 0.500 0.596
Pd 2c 0.500 0.500 0.000
O 8l 0.000 0.260 0.604
K has 6 O at 2.58–3.00 Å; Pd has 4 O at 2.05–2.06 Å.

The relaxation of K2Pd3O4 on the coarser k-mesh, printed by the script:
step   energy/eV  volume/Å³  force/(eV/Å)  pressure/GPa  cycles
   1  -111.50533    126.082        0.1407        -1.686      15
   2  -111.54065    122.981        0.0755         0.043      13
   3  -111.54173    122.704        0.0028         0.056      15

VASP's OSZICAR for K2Pd3O4, on the final 8×5×3 k-mesh:
       N       E                     dE             d eps       ncg     rms          rms(c)
DAV:   1    -0.115507925378E+03   -0.11551E+03   -0.68544E+00 12336   0.492E+01    0.194E+01
DAV:   2    -0.124903625266E+03   -0.93957E+01   -0.52135E+01 12224   0.996E+01    0.235E+01
DAV:   3    -0.112848279812E+03    0.12055E+02   -0.13015E+01 12380   0.577E+01    0.106E+01
DAV:   4    -0.112135929218E+03    0.71235E+00   -0.28041E+00 12464   0.163E+01    0.565E+00
DAV:   5    -0.111722865169E+03    0.41306E+00   -0.59416E-01 13504   0.895E+00    0.322E+00
DAV:   6    -0.111680345110E+03    0.42520E-01   -0.91989E-02 13296   0.261E+00    0.265E+00
DAV:   7    -0.111662083483E+03    0.18262E-01   -0.95580E-03 11448   0.923E-01    0.244E+00
DAV:   8    -0.111545880594E+03    0.11620E+00   -0.11060E-01 12992   0.575E+00    0.145E+00
DAV:   9    -0.111543423689E+03    0.24569E-02   -0.45478E-02 13728   0.178E+00    0.838E-01
DAV:  10    -0.111542349709E+03    0.10740E-02   -0.39096E-03 14352   0.722E-01    0.571E-01
DAV:  11    -0.111542245231E+03    0.10448E-03   -0.18786E-03 11240   0.447E-01    0.842E-02
DAV:  12    -0.111542255917E+03   -0.10687E-04   -0.11467E-04 13272   0.139E-01    0.866E-02
DAV:  13    -0.111542248577E+03    0.73406E-05   -0.26156E-05  9776   0.738E-02    0.440E-02
DAV:  14    -0.111542244684E+03    0.38926E-05   -0.64449E-06  6760   0.358E-02    0.194E-02
DAV:  15    -0.111542246107E+03   -0.14229E-05   -0.84837E-06  7560   0.204E-02
   1 F= -.11154225E+03 E0= -.11154225E+03  d E =-.638833E-16

K3Pd2O4, as DFT relaxed it:
Cmcm; a 6.078, b 9.085, c 11.237, α 90.0, β 90.0, γ 90.0
K 8f 0.500 0.146 0.068
K 4c 0.500 0.219 0.750
Pd 4c 0.500 0.420 0.250
Pd 4a 0.000 0.000 0.500
O 16h 0.214 0.086 0.886
K has 4 or 6 O at 2.61–2.81 Å; Pd has 4 O at 1.99–2.01 Å.

The relaxation of K3Pd2O4 on the coarser k-mesh, printed by the script:
step   energy/eV  volume/Å³  force/(eV/Å)  pressure/GPa  cycles
   1  -200.73794    314.918        0.0734        -0.695      29
   2  -200.74596     308.66        0.0699         0.247      15
   3  -200.75525    310.123        0.0278         0.065      12
   4    -200.756    310.247        0.0035         0.053      11

VASP's OSZICAR for K3Pd2O4, on the final 5×5×2 k-mesh:
       N       E                     dE             d eps       ncg     rms          rms(c)
DAV:   1     0.417223494973E+04    0.41722E+04   -0.85651E+04  8600   0.194E+03
DAV:   2     0.566416239032E+03   -0.36058E+04   -0.35048E+04  9832   0.998E+02
DAV:   3    -0.200465286940E+03   -0.76688E+03   -0.72789E+03 13336   0.442E+02
DAV:   4    -0.305417400859E+03   -0.10495E+03   -0.98071E+02 13768   0.189E+02
DAV:   5    -0.315015178089E+03   -0.95978E+01   -0.90182E+01 14288   0.564E+01
DAV:   6    -0.316043957810E+03   -0.10288E+01   -0.98198E+00 13936   0.151E+01    0.782E+01
DAV:   7    -0.202199306695E+03    0.11384E+03   -0.89138E+01 12384   0.722E+01    0.525E+01
DAV:   8    -0.200845075835E+03    0.13542E+01   -0.34359E+01 13888   0.364E+01    0.484E+01
DAV:   9    -0.201464747045E+03   -0.61967E+00   -0.26191E+00 13472   0.110E+01    0.520E+01
DAV:  10    -0.201507349076E+03   -0.42602E-01   -0.11039E+00 12256   0.830E+00    0.572E+01
DAV:  11    -0.202986130426E+03   -0.14788E+01   -0.38706E+00 12608   0.105E+01    0.728E+01
DAV:  12    -0.204622477375E+03   -0.16363E+01   -0.16887E+00 14360   0.747E+00    0.909E+01
DAV:  13    -0.207394409226E+03   -0.27719E+01   -0.24650E+00 12280   0.952E+00    0.123E+02
DAV:  14    -0.201076941775E+03    0.63175E+01   -0.19080E+01 11498   0.303E+01    0.324E+01
DAV:  15    -0.200926648134E+03    0.15029E+00   -0.13038E+01 13928   0.197E+01    0.236E+01
DAV:  16    -0.201516508940E+03   -0.58986E+00   -0.11836E+00 14704   0.732E+00    0.443E+01
DAV:  17    -0.201353967035E+03    0.16254E+00   -0.11609E-01 12624   0.218E+00    0.383E+01
DAV:  18    -0.200720837772E+03    0.63313E+00   -0.37716E+00 12104   0.125E+01    0.103E+00
DAV:  19    -0.200748506916E+03   -0.27669E-01   -0.32105E-01 12536   0.315E+00    0.156E+00
DAV:  20    -0.200759917535E+03   -0.11411E-01   -0.78027E-02 12712   0.133E+00    0.222E+00
DAV:  21    -0.200759063306E+03    0.85423E-03   -0.63789E-03 13080   0.508E-01    0.203E+00
DAV:  22    -0.200756351197E+03    0.27121E-02   -0.11867E-02 12424   0.723E-01    0.182E-01
DAV:  23    -0.200756578569E+03   -0.22737E-03   -0.12266E-03 12888   0.193E-01    0.102E-01
DAV:  24    -0.200756594856E+03   -0.16287E-04   -0.92028E-05 11824   0.783E-02    0.104E-01
DAV:  25    -0.200756639228E+03   -0.44372E-04   -0.12406E-04 10392   0.670E-02    0.229E-01
DAV:  26    -0.200756603109E+03    0.36119E-04   -0.11167E-04 10096   0.768E-02    0.303E-02
DAV:  27    -0.200756606702E+03   -0.35932E-05   -0.91491E-06  6272   0.228E-02
   1 F= -.20075661E+03 E0= -.20075566E+03  d E =-.189579E-02  mag=     2.0002

KO2, as DFT relaxed it:
Immm; a 3.631, b 4.044, c 6.661, α 90.0, β 90.0, γ 90.0
K 2a 0.000 0.000 0.000
O 4i 0.000 0.000 0.400
K has 10 O at 2.66–2.80 Å; O–O contacts of 1.34 Å.

The relaxation of KO2 on the coarser k-mesh, printed by the script:
step  energy/eV  volume/Å³  force/(eV/Å)  pressure/GPa  cycles
   1   -45.3462     97.434        0.1603           0.3      20
   2  -45.34208     95.496        0.1584         0.901      13
   3   -45.3314     98.339        0.3706        -0.564      15
   4  -45.34837      97.76        0.0155        -0.071      11
   5  -45.34878     97.802        0.0135        -0.049      12

VASP's OSZICAR for KO2, on the final 9×8×5 k-mesh:
       N       E                     dE             d eps       ncg     rms          rms(c)
DAV:   1     0.705660140078E+03    0.70566E+03   -0.18932E+04 10800   0.131E+03
DAV:   2     0.439242728518E+02   -0.66174E+03   -0.62029E+03 14652   0.599E+02
DAV:   3    -0.581578688072E+02   -0.10208E+03   -0.98235E+02 18272   0.240E+02
DAV:   4    -0.635245189784E+02   -0.53667E+01   -0.52605E+01 19504   0.661E+01
DAV:   5    -0.636380916436E+02   -0.11357E+00   -0.11284E+00 18256   0.996E+00
DAV:   6    -0.636425427097E+02   -0.44511E-02   -0.44443E-02 19696   0.187E+00    0.107E+01
DAV:   7    -0.458813334278E+02    0.17761E+02   -0.22812E+00 14524   0.162E+01    0.799E+00
DAV:   8    -0.452580794341E+02    0.62325E+00   -0.20516E+00 18496   0.134E+01    0.478E+00
DAV:   9    -0.452695601756E+02   -0.11481E-01   -0.26705E-01 17840   0.360E+00    0.369E+00
DAV:  10    -0.453298200444E+02   -0.60260E-01   -0.44012E-01 16076   0.396E+00    0.180E+00
DAV:  11    -0.453447544966E+02   -0.14934E-01   -0.87426E-02 16760   0.220E+00    0.994E-01
DAV:  12    -0.453484089371E+02   -0.36544E-02   -0.15095E-02 17040   0.120E+00    0.482E-01
DAV:  13    -0.453480588820E+02    0.35006E-03   -0.13236E-02 14228   0.932E-01    0.302E-01
DAV:  14    -0.453491108826E+02   -0.10520E-02   -0.32294E-03 16324   0.510E-01    0.131E-01
DAV:  15    -0.453493275569E+02   -0.21667E-03   -0.85248E-04 16816   0.199E-01    0.604E-02
DAV:  16    -0.453494139910E+02   -0.86434E-04   -0.20168E-04 16820   0.107E-01    0.202E-02
DAV:  17    -0.453494456702E+02   -0.31679E-04   -0.19056E-05 15620   0.387E-02    0.114E-02
DAV:  18    -0.453494658582E+02   -0.20188E-04   -0.68485E-06 11464   0.203E-02    0.530E-03
DAV:  19    -0.453494676051E+02   -0.17469E-05   -0.67614E-07 10048   0.105E-02
   1 F= -.45349468E+02 E0= -.45348138E+02  d E =-.265828E-02  mag=     2.0001

K2Cr2O7, as DFT relaxed it:
C2/c; a 12.817, b 7.255, c 7.354, α 90.0, β 92.1, γ 90.0
K 8f 0.355 0.647 0.640
Cr 8f 0.103 0.673 0.869
O 8f 0.057 0.808 0.021
O 8f 0.165 0.797 0.727
O 4e 0.000 0.559 0.750
O 8f 0.180 0.521 0.960
K has 8 O at 2.72–2.97 Å; Cr has 4 O at 1.60–1.77 Å.

The relaxation of K2Cr2O7 on the coarser k-mesh, printed by the script:
step   energy/eV  volume/Å³  force/(eV/Å)  pressure/GPa  cycles
   1  -224.39715    369.403        0.4135        -2.685      11
   2  -224.47043    362.064        0.4135         -2.41      12
   3  -224.58969     345.85        0.2211         -0.77      13
   4  -224.60473     340.97        0.0765        -0.092      13
   5  -224.60582    340.933         0.044         0.014      12
   6  -224.60651    341.668        0.0243         0.025      12

VASP's OSZICAR for K2Cr2O7, on the final 4×3×4 k-mesh:
       N       E                     dE             d eps       ncg     rms          rms(c)
DAV:   1    -0.226965581356E+03   -0.22697E+03   -0.55363E+00  6952   0.496E+01    0.131E+01
DAV:   2    -0.232211616475E+03   -0.52460E+01   -0.11026E+01  7232   0.989E+01    0.274E+01
DAV:   3    -0.224566899507E+03    0.76447E+01   -0.46326E+00  6608   0.782E+01    0.204E+00
DAV:   4    -0.224624456633E+03   -0.57557E-01   -0.11436E+00  7888   0.798E+00    0.151E+00
DAV:   5    -0.224606413474E+03    0.18043E-01   -0.51529E-02  7568   0.440E+00    0.422E-01
DAV:   6    -0.224606586841E+03   -0.17337E-03   -0.75559E-03  7616   0.974E-01    0.182E-01
DAV:   7    -0.224606621571E+03   -0.34730E-04   -0.69894E-04  7664   0.323E-01    0.125E-01
DAV:   8    -0.224606580750E+03    0.40821E-04   -0.13520E-04  6408   0.172E-01    0.776E-02
DAV:   9    -0.224606554351E+03    0.26399E-04   -0.10819E-05  3424   0.840E-02    0.456E-02
DAV:  10    -0.224606543521E+03    0.10830E-04   -0.41399E-05  4800   0.686E-02    0.205E-02
DAV:  11    -0.224606544508E+03   -0.98680E-06   -0.32672E-05  3704   0.393E-02
   1 F= -.22460654E+03 E0= -.22460654E+03  d E =-.559129E-40

K2CrO4, as DFT relaxed it:
Pnma; a 7.577, b 5.782, c 10.228, α 90.0, β 90.0, γ 90.0
K 4c 0.162 0.750 0.912
K 4c 0.516 0.250 0.804
Cr 4c 0.731 0.750 0.922
O 8d 0.309 0.519 0.650
O 4c 0.702 0.250 0.575
O 4c 0.515 0.750 0.916
K has 9 O at 2.67–3.19 Å; Cr has 4 O at 1.64–1.65 Å.

The relaxation of K2CrO4 on the coarser k-mesh, printed by the script:
step   energy/eV  volume/Å³  force/(eV/Å)  pressure/GPa  cycles
   1  -284.46597    473.901        0.3023        -2.339      12
   2  -284.54894    464.485        0.2957        -1.801      17
   3  -284.64552    448.529        0.0701         -0.17      12
   4  -284.64933    448.115        0.0159        -0.011      13

VASP's OSZICAR for K2CrO4, on the final 4×3×3 k-mesh:
       N       E                     dE             d eps       ncg     rms          rms(c)
DAV:   1    -0.285952289292E+03   -0.28595E+03   -0.59367E+00  6088   0.320E+01    0.967E+00
DAV:   2    -0.288373060756E+03   -0.24208E+01   -0.67119E+00  6424   0.590E+01    0.181E+01
DAV:   3    -0.284628211491E+03    0.37448E+01   -0.26744E+00  6168   0.428E+01    0.144E+00
DAV:   4    -0.284659934725E+03   -0.31723E-01   -0.45587E-01  6856   0.431E+00    0.954E-01
DAV:   5    -0.284658020035E+03    0.19147E-02   -0.27835E-02  6200   0.248E+00    0.475E-01
DAV:   6    -0.284656253518E+03    0.17665E-02   -0.42116E-03  6672   0.114E+00    0.193E-01
DAV:   7    -0.284656356548E+03   -0.10303E-03   -0.67612E-04  6104   0.230E-01    0.175E-01
DAV:   8    -0.284656395140E+03   -0.38592E-04   -0.13729E-04  5248   0.925E-02    0.675E-02
DAV:   9    -0.284656360573E+03    0.34566E-04   -0.17919E-05  3152   0.584E-02    0.592E-02
DAV:  10    -0.284656349276E+03    0.11297E-04   -0.12137E-05  2688   0.489E-02    0.458E-02
DAV:  11    -0.284656341913E+03    0.73630E-05   -0.20205E-05  2920   0.545E-02
   1 F= -.28465634E+03 E0= -.28465634E+03  d E =-.455272E-57

CrO2, as DFT relaxed it:
P42/mnm; a 4.392, b 4.392, c 2.910, α 90.0, β 90.0, γ 90.0
Cr 2b 0.000 0.000 0.500
O 4f 0.197 0.197 0.000
Cr has 6 O at 1.88–1.90 Å.

The relaxation of CrO2 on the coarser k-mesh, printed by the script:
step  energy/eV  volume/Å³  force/(eV/Å)  pressure/GPa  cycles
   1  -69.54626     56.649        0.0017        -2.257      20
   2  -69.55044     56.131        0.0031         0.035      12

VASP's OSZICAR for CrO2, on the final 11×8×8 k-mesh:
       N       E                     dE             d eps       ncg     rms          rms(c)
DAV:   1     0.904352901165E+03    0.90435E+03   -0.31812E+04 21640   0.225E+03
DAV:   2    -0.629180033866E+01   -0.91064E+03   -0.84141E+03 22504   0.107E+03
DAV:   3    -0.107431330295E+03   -0.10114E+03   -0.96073E+02 28320   0.374E+02
DAV:   4    -0.111060517589E+03   -0.36292E+01   -0.35512E+01 27848   0.713E+01
DAV:   5    -0.111149608060E+03   -0.89090E-01   -0.88353E-01 25576   0.108E+01
DAV:   6    -0.111155192101E+03   -0.55840E-02   -0.55676E-02 27328   0.263E+00    0.362E+01
DAV:   7    -0.716274794641E+02    0.39528E+02   -0.22968E+01 24208   0.122E+02    0.193E+01
DAV:   8    -0.705630622792E+02    0.10644E+01   -0.16121E+01 28016   0.104E+02    0.190E+01
DAV:   9    -0.696190111833E+02    0.94405E+00   -0.35367E+00 27000   0.705E+01    0.138E+01
DAV:  10    -0.700093134703E+02   -0.39030E+00   -0.10343E+00 27680   0.368E+01    0.785E+00
DAV:  11    -0.695833265309E+02    0.42599E+00   -0.43814E-01 24944   0.271E+01    0.236E+00
DAV:  12    -0.695573761957E+02    0.25950E-01   -0.15287E-01 27456   0.104E+01    0.636E-01
DAV:  13    -0.695558526434E+02    0.15236E-02   -0.10151E-02 27152   0.179E+00    0.379E-01
DAV:  14    -0.695538251893E+02    0.20275E-02   -0.39629E-03 27240   0.230E+00    0.993E-02
DAV:  15    -0.695538684022E+02   -0.43213E-04   -0.52770E-04 26760   0.456E-01    0.352E-02
DAV:  16    -0.695538876988E+02   -0.19297E-04   -0.43954E-05 25816   0.129E-01    0.236E-02
DAV:  17    -0.695538859012E+02    0.17976E-05   -0.96658E-06 16488   0.999E-02
   1 F= -.69553886E+02 E0= -.69551331E+02  d E =-.510987E-02  mag=     3.9998

O, as DFT relaxed it:
C2/m; a 5.628, b 3.272, c 4.215, α 90.0, β 121.6, γ 90.0
O 4i 0.521 0.500 0.156
O–O contacts of 1.21 Å.

The relaxation of O on the coarser k-mesh, printed by the script:
step  energy/eV  volume/Å³  force/(eV/Å)  pressure/GPa  cycles
   1    -11.602     37.096        1.6861          -3.3      19
   2   -11.6032     36.359        1.6812        -3.323      12
   3   -11.6108     32.084        1.4125         -2.62      13
   4  -11.61164     31.813        1.3278         3.004      12
   5  -11.62405     36.474        0.3525        -0.935      14
   6  -11.62739     34.811        0.1658        -0.515      12
   7  -11.62689     31.366        0.0635          0.44      13
   8  -11.63092     33.064        0.2554        -0.515      13
   9  -11.63252     32.194          0.31        -0.506      11
  10  -11.63317      32.34        0.2846         0.635      12
  11  -11.63546     32.888        0.1296        -0.302      12
  12  -11.63578     32.996        0.1049        -0.259      11
  13  -11.63597     33.188        0.0408        -0.013      12
  14  -11.63599     33.132        0.0681        -0.212      12
  15  -11.63602     33.067        0.0033        -0.077      12

VASP's OSZICAR for O, on the final 13×12×9 k-mesh:
       N       E                     dE             d eps       ncg     rms          rms(c)
DAV:   1     0.924235647541E+02    0.92424E+02   -0.62849E+03 53452   0.767E+02
DAV:   2    -0.907791210461E+01   -0.10150E+03   -0.86574E+02 66642   0.289E+02
DAV:   3    -0.157691580468E+02   -0.66912E+01   -0.65895E+01 77135   0.691E+01
DAV:   4    -0.158821617961E+02   -0.11300E+00   -0.11291E+00 70098   0.115E+01
DAV:   5    -0.158847938028E+02   -0.26320E-02   -0.26316E-02 74327   0.192E+00
DAV:   6    -0.158848736422E+02   -0.79839E-04   -0.79832E-04 71868   0.349E-01    0.607E+00
DAV:   7    -0.115517172039E+02    0.43332E+01   -0.76151E-01 62070   0.124E+01    0.411E+00
DAV:   8    -0.116418191505E+02   -0.90102E-01   -0.29687E-01 72993   0.553E+00    0.193E+00
DAV:   9    -0.116138669976E+02    0.27952E-01   -0.87754E-02 82262   0.281E+00    0.983E-01
DAV:  10    -0.116348088133E+02   -0.20942E-01   -0.29323E-02 63256   0.196E+00    0.320E-01
DAV:  11    -0.116356508502E+02   -0.84204E-03   -0.21245E-03 70067   0.524E-01    0.127E-01
DAV:  12    -0.116357506464E+02   -0.99796E-04   -0.32597E-04 62289   0.226E-01    0.687E-02
DAV:  13    -0.116358714307E+02   -0.12078E-03   -0.10593E-04 60684   0.107E-01    0.123E-02
DAV:  14    -0.116358758761E+02   -0.44454E-05   -0.63748E-06 76452   0.201E-02    0.783E-03
DAV:  15    -0.116358775568E+02   -0.16807E-05   -0.58867E-06 61994   0.245E-02    0.395E-03
DAV:  16    -0.116358774817E+02    0.75140E-07   -0.82432E-07 63200   0.829E-03
   1 F= -.11635877E+02 E0= -.11635877E+02  d E =-.855433E-19  mag=     2.0000

KPd2O3, as DFT relaxed it:
R-3m; a 6.103, b 6.103, c 18.247, α 90.0, β 90.0, γ 120.0
K 6c 0.333 0.667 0.837
Pd 9e 0.500 0.500 0.000
Pd 3a 0.000 0.000 0.000
O 18h 0.166 0.333 0.945
K has 6 O at 2.64–2.74 Å; Pd has 4 or 6 O at 2.03 Å.

The relaxation of KPd2O3 on the coarser k-mesh, printed by the script:
step   energy/eV  volume/Å³  force/(eV/Å)  pressure/GPa  cycles
   1  -146.49178    199.111        0.0446        -1.082      14
   2  -146.50088    195.153         0.047         0.282      16
   3  -146.50302     196.08        0.0059         0.169      11
   4  -146.50309    196.397        0.0019         -0.06      14
   5  -146.50298    196.215        0.0002          0.03      14

VASP's OSZICAR for KPd2O3, on the final 5×5×4 k-mesh:
       N       E                     dE             d eps       ncg     rms          rms(c)
DAV:   1    -0.146537734635E+03   -0.14654E+03   -0.25472E+00  7000   0.140E+01    0.228E+00
DAV:   2    -0.146507652789E+03    0.30082E-01   -0.44823E-01  8784   0.103E+01    0.198E+00
DAV:   3    -0.146502355856E+03    0.52969E-02   -0.43926E-02  8344   0.288E+00    0.125E+00
DAV:   4    -0.146503551040E+03   -0.11952E-02   -0.16406E-02  8576   0.106E+00    0.339E-01
DAV:   5    -0.146503206034E+03    0.34501E-03   -0.19846E-03  8704   0.715E-01    0.229E-01
DAV:   6    -0.146503199040E+03    0.69941E-05   -0.35688E-04  8456   0.260E-01    0.153E-01
DAV:   7    -0.146503213241E+03   -0.14201E-04   -0.95981E-05  8344   0.117E-01    0.227E-02
DAV:   8    -0.146503204436E+03    0.88053E-05   -0.17116E-05  6168   0.615E-02    0.101E-02
DAV:   9    -0.146503208724E+03   -0.42883E-05   -0.42607E-06  3768   0.229E-02    0.460E-03
DAV:  10    -0.146503208695E+03    0.29282E-07   -0.21267E-06  3432   0.176E-02
   1 F= -.14650321E+03 E0= -.14650321E+03  d E =-.160106E-55

K2PdO2, as DFT relaxed it:
Immm; a 3.123, b 6.002, c 8.407, α 90.0, β 90.0, γ 90.0
K 4j 0.000 0.500 0.176
Pd 2a 0.000 0.000 0.000
O 4h 0.500 0.222 0.000
K has 6 O at 2.72–3.03 Å; Pd has 4 O at 2.05 Å.

The relaxation of K2PdO2 on the coarser k-mesh, printed by the script:
step  energy/eV  volume/Å³  force/(eV/Å)  pressure/GPa  cycles
   1  -55.09389     80.767        0.0828        -1.328       9
   2  -55.10271     79.161        0.0902        -0.103      11
   3  -55.10364     78.787        0.0022        -0.009      10

VASP's OSZICAR for K2PdO2, on the final 8×5×5 k-mesh:
       N       E                     dE             d eps       ncg     rms          rms(c)
DAV:   1    -0.551677690599E+02   -0.55168E+02   -0.79104E-01  6632   0.117E+01    0.251E+00
DAV:   2    -0.551135950811E+02    0.54174E-01   -0.24163E-01  8288   0.977E+00    0.109E+00
DAV:   3    -0.551029629601E+02    0.10632E-01   -0.36118E-02  8240   0.357E+00    0.591E-01
DAV:   4    -0.551033784529E+02   -0.41549E-03   -0.58763E-03  8456   0.595E-01    0.382E-01
DAV:   5    -0.551033888375E+02   -0.10385E-04   -0.51047E-04  8416   0.357E-01    0.181E-01
DAV:   6    -0.551034162869E+02   -0.27449E-04   -0.93713E-05  8296   0.157E-01    0.691E-02
DAV:   7    -0.551034139873E+02    0.22996E-05   -0.20310E-05  9016   0.767E-02    0.142E-02
DAV:   8    -0.551034146210E+02   -0.63367E-06   -0.39298E-06  6000   0.161E-02
   1 F= -.55103415E+02 E0= -.55103415E+02  d E =-.169603E-20

The lowest states of the two searches for K2CrPdO4, in the potential:
group  atoms  Å³/atom  meV/atom
C2/m      16    16.78       0.0
C2/m      16    16.78       0.0
P21/m     16    16.45      11.9
P21/m     16    16.45      11.9
C2/m      16    16.27      13.0
C2/m      16    16.27      13.0
P1        32    16.51      28.2
P1        32    16.41      30.1
P-1       16    16.49      32.6
P-1       16    16.56      32.6
P-1       16    16.36      32.9
P1        32    16.35      37.0

The lowest of them:
C2/m; a 9.903, b 10.221, c 5.310, α 90.0, β 92.7, γ 90.0
K 8j 0.376 0.214 0.252
Cr 4i 0.716 0.000 0.212
Pd 4i 0.946 0.000 0.782
O 4i 0.242 0.000 0.102
O 4i 0.126 0.000 0.622
O 8j 0.637 0.859 0.262
K has 6 O at 2.67–3.00 Å; Cr has 4 O at 1.67–1.76 Å; Pd has 3 O at 1.99–2.22 Å; Pd–Pd contacts of 2.51 Å.

The lowest states of the two searches for K2CrPdO6, in the potential:
group  atoms  Å³/atom  meV/atom
P-1       20    15.64       0.0
C2        20    15.75       2.0
C2/c      20    14.36       2.6
C2/c      20    14.35       2.6
P-1       20    16.25       4.6
Cm        20    16.36      17.2
P1        20    14.52      18.3
P1        20    16.03      18.8
P1        20    15.81      20.3
P1        20    15.04      23.2
P1        20    14.92      23.5
P1        20    15.25      24.5

The lowest of them:
P-1; a 5.860, b 7.249, c 7.759, α 86.6, β 87.0, γ 72.1
K 2i 0.739 0.501 0.858
K 2i 0.180 0.807 0.628
Cr 2i 0.279 0.276 0.665
Pd 1a 0.000 0.000 0.000
Pd 1d 0.500 0.000 0.000
O 2i 0.231 0.463 0.785
O 2i 0.968 0.783 0.344
O 2i 0.500 0.082 0.749
O 2i 0.829 0.826 0.948
O 2i 0.316 0.821 0.955
O 2i 0.365 0.330 0.471
K has 6 or 8 O at 2.63–3.16 Å; Cr has 4 O at 1.62–1.71 Å; Pd has 4 or 6 O at 1.91–2.00 Å.

The lowest states of the two searches for CrPdO4, in the potential:
group  atoms  Å³/atom  meV/atom
P21/m     12    13.72       0.0
P21/m     12    13.72       0.0
P21/c     24     9.80       7.3
P21/c     24     9.80       7.3
P-1       18     9.80       7.8
P1        24     9.79       8.4
P1        24     9.79       8.4
P21/c     12     9.79       8.5
P21/c     12     9.79       8.5
P-1       18     9.79       8.7
P21       24     9.80       8.9
P1        18     9.78       9.0

The lowest of them:
P21/m; a 4.422, b 6.684, c 5.868, α 90.0, β 108.4, γ 90.0
Cr 2e 0.133 0.250 0.801
Pd 2d 0.500 0.500 0.500
O 4f 0.317 0.043 0.763
O 2e 0.902 0.750 0.938
O 2e 0.246 0.750 0.423
Cr has 4 O at 1.58–1.77 Å; Pd has 4 O at 1.97–1.98 Å.

The lowest states of the two searches for K4Cr3PdO12, in the potential:
group  atoms  Å³/atom  meV/atom
P1        40    16.08       0.0
P1        40    16.31       6.4
P1        40    16.17       6.8
P1        40    16.31       8.0
Cc        40    16.63       8.4
P1        40    16.26       8.8
P1        20    16.11      10.8
P1        20    16.09      11.2
P1        20    16.45      11.8
P1        20    15.71      12.3
P1        20    16.41      12.5
P1        40    16.33      13.6

The lowest of them:
P1; a 5.908, b 9.919, c 11.345, α 81.6, β 78.0, γ 89.7
K 0.804 0.046 0.444
K 0.927 0.155 0.091
K 0.098 0.169 0.710
K 0.530 0.353 0.855
K 0.198 0.584 0.454
K 0.385 0.601 0.103
K 0.629 0.721 0.715
K 0.017 0.828 0.899
Cr 0.993 0.483 0.949
Cr 0.394 0.271 0.244
Cr 0.705 0.383 0.554
Cr 0.499 0.997 0.960
Cr 0.768 0.763 0.292
Cr 0.200 0.870 0.587
Pd 0.791 0.446 0.266
Pd 0.362 0.943 0.270
O 0.413 0.959 0.611
O 0.011 0.349 0.878
O 0.917 0.281 0.517
O 0.961 0.424 0.099
O 0.255 0.059 0.929
O 0.652 0.255 0.290
O 0.790 0.491 0.633
O 0.622 0.470 0.429
O 0.721 0.083 0.874
O 0.253 0.395 0.298
O 0.453 0.308 0.096
O 0.485 0.296 0.641
O 0.905 0.904 0.227
O 0.510 0.836 0.938
O 0.197 0.874 0.438
O 0.525 0.011 0.103
O 0.774 0.576 0.922
O 0.500 0.759 0.256
O 0.215 0.712 0.649
O 0.227 0.126 0.290
O 0.232 0.576 0.904
O 0.736 0.757 0.438
O 0.931 0.634 0.239
O 0.955 0.931 0.656
K has 7 to 9 O at 2.53–3.24 Å; Cr has 4 O at 1.61–1.72 Å; Pd has 4 O at 1.96–2.03 Å.

The lowest states of the two searches for K6Cr4PdO16, in the potential:
group  atoms  Å³/atom  meV/atom
P-1       27    16.38       0.0
P-1       54    16.66       3.3
P-1       27    17.09       5.5
P1        27    16.72      12.8
P-1       27    17.69      13.8
P1        54    16.83      15.1
P1        27    16.19      15.3
P1        27    16.81      17.1
P1        27    17.55      17.9
P1        27    16.48      18.3
P1        54    16.80      18.6
P1        54    17.02      19.7

The lowest of them:
P-1; a 6.674, b 8.044, c 8.890, α 75.2, β 88.4, γ 73.7
K 2i 0.133 0.718 0.023
K 2i 0.344 0.803 0.462
K 2i 0.873 0.629 0.635
Cr 2i 0.860 0.934 0.284
Cr 2i 0.621 0.573 0.218
Pd 1d 0.500 0.000 0.000
O 2i 0.031 0.911 0.701
O 2i 0.168 0.461 0.880
O 2i 0.327 0.068 0.595
O 2i 0.486 0.435 0.205
O 2i 0.966 0.263 0.667
O 2i 0.223 0.027 0.904
O 2i 0.538 0.213 0.843
O 2i 0.308 0.465 0.598
K has 8 or 9 O at 2.64–3.12 Å; Cr has 4 O at 1.63–1.71 Å; Pd has 4 O at 1.99 Å.

The lowest states of the two searches for K6CrPd2O8, in the potential:
group  atoms  Å³/atom  meV/atom
P-1       34    18.42       0.0
P1        34    18.70       0.2
P-1       34    18.74       0.3
P1        51    17.70       2.6
P1        51    17.70       2.6
P1        34    18.62       3.3
P1        51    17.63       3.3
P1        34    18.62       3.7
P-1       34    18.78       3.7
P1        51    17.83       3.9
P1        51    17.84       4.1
P1        51    17.90       5.3

The lowest of them:
P-1; a 6.731, b 9.262, c 10.990, α 107.7, β 103.0, γ 95.2
K 2i 0.549 0.817 0.395
K 2i 0.727 0.558 0.836
K 2i 0.173 0.515 0.664
K 2i 0.907 0.796 0.196
K 2i 0.474 0.931 0.825
K 2i 0.117 0.221 0.334
Cr 2i 0.696 0.301 0.005
Pd 2i 0.782 0.255 0.479
Pd 1h 0.500 0.500 0.500
Pd 1b 0.000 0.000 0.500
O 2i 0.068 0.231 0.575
O 2i 0.792 0.040 0.355
O 2i 0.737 0.490 0.072
O 2i 0.871 0.232 0.094
O 2i 0.506 0.288 0.373
O 2i 0.777 0.470 0.600
O 2i 0.462 0.228 0.006
O 2i 0.285 0.746 0.149
K has 4 or 5 O at 2.45–3.08 Å; Cr has 4 O at 1.65–1.66 Å; Pd has 4 O at 2.01–2.07 Å.

The lowest states of the two searches for K4CrPd3O8, in the potential:
group  atoms  Å³/atom  meV/atom
P21       32    16.90       0.0
P-1       32    16.97       0.9
P-1       32    16.93       1.0
P-1       32    16.96       1.1
P-1       32    17.05       2.2
C2        32    17.01       3.2
Pc        32    17.05       3.5
Cc        32    16.95       4.1
P1        16    17.08       7.5
Pc        32    18.13      16.3
P1        64    17.46      24.9
P1        32    17.72      27.1

The lowest of them:
P21; a 9.613, b 5.670, c 10.508, α 90.0, β 109.3, γ 90.0
K 2a 0.773 0.499 0.197
K 2a 0.335 0.486 0.006
K 2a 0.223 0.574 0.297
K 2a 0.342 0.108 0.528
Cr 2a 0.499 0.545 0.767
Pd 2a 0.010 0.037 0.255
Pd 2a 0.994 0.003 0.986
Pd 2a 0.993 0.570 0.484
O 2a 0.498 0.835 0.741
O 2a 0.592 0.494 0.928
O 2a 0.569 0.404 0.664
O 2a 0.084 0.736 0.912
O 2a 0.942 0.777 0.110
O 2a 0.669 0.949 0.260
O 2a 0.073 0.296 0.400
O 2a 0.902 0.337 0.576
K has 4 to 7 O at 2.55–3.04 Å; Cr has 4 O at 1.64–1.67 Å; Pd has 4 O at 1.99–2.06 Å.

The lowest states of the two searches for K2Pd3O4, in the potential:
group  atoms  Å³/atom  meV/atom
Immm       9    13.50       0.0
Immm       9    13.50       0.0
P-1       54    15.24      40.6
Cm        54    14.42      41.3
P1        54    15.31      42.3
Cm        54    14.45      42.3
C2/m       9    17.25      44.5
C2/m       9    17.25      44.5
Pnma      36    18.04      47.1
P21/c     54    18.05      47.4
P21/c     18    18.06      48.1
Cmce      18    16.97      55.2

The lowest of them:
Immm; a 3.095, b 5.510, c 14.250, α 90.0, β 90.0, γ 90.0
K 4i 0.000 0.000 0.707
Pd 4j 0.000 0.500 0.596
Pd 2d 0.000 0.500 0.000
O 8l 0.000 0.760 0.897
K has 6 O at 2.57–3.01 Å; Pd has 4 O at 2.04–2.05 Å.

The lowest states of the two searches for K2PdO3, in the potential:
group    atoms  Å³/atom  meV/atom
P21/c       24    14.97       0.0
P21/c       24    14.97       0.0
P21/c       48    14.98       1.4
P21/c       24    14.99       2.0
P21/c       24    14.99       2.0
P-1         36    14.96       2.4
P-1         36    14.96       2.4
P-1         36    14.99       5.4
Cc          36    14.98       5.5
Cc          36    14.96      13.8
P63/mcm     12    14.31      22.3
Ima2        12    15.12      29.6

The lowest of them:
P21/c; a 6.416, b 10.748, c 5.471, α 90.0, β 107.8, γ 90.0
K 4e 0.815 0.034 0.643
K 4e 0.652 0.131 0.054
Pd 4e 0.211 0.250 0.726
O 4e 0.215 0.110 0.976
O 4e 0.999 0.185 0.402
O 4e 0.421 0.175 0.553
K has 5 or 6 O at 2.51–2.86 Å; Pd has 6 O at 2.00–2.05 Å.
